# The linear electro-optic effect: KH2Pb2AuO4, polymorph F3

The nominal charges in KH2Pb2AuO4 are K +1, H +1, Pb +2, Au +1 and O -2.

The state of this polymorph that was run is F3-1.

The modes are from r²SCAN+rVV10, and the response to a field from r²SCAN, in our DFT code.

A field changes the inverse of ε∞ by r times the field, which is the linear electro-optic effect. In a field too fast for the crystal to change its shape, r has two parts. The electrons' is −4d/n⁴ along a principal axis, from the second-harmonic tensor d that was calculated with the piezoelectricity. In pm/V, with the light's pairs xx, yy, zz, yz, xz and xy as rows and the field along x, y and z as columns, it is:

```
 0.000   0.105   0.000
 0.000   0.123   0.000
 0.000  -0.096   0.000
-0.041   0.000  -0.096
 0.000  -0.037   0.000
 0.088   0.000  -0.026
```

The ions' part comes from modes that both carry a dipole p and have a Raman tensor R. A field E moves the mode by p·E/ω², which changes ε∞ by 4πR/V times that. The dipoles and tensors are those calculated for the infrared and Raman spectra. Each mode gives the following to r₂₂, the largest entry of the whole, and to its own largest entry, in pm/V:

| cm⁻¹ | Symmetry | Size of p (e/√amu) | Size of R (Å²/√amu) | To r₂₂ | Its largest |
| --- | --- | --- | --- | --- | --- |
| 16.9 | A | 0.0597 | 0.085 | 0.1309 | 0.2578 |
| 25.9 | B | 0.0189 | 0.035 | 0.0000 | 0.0127 |
| 29.2 | A | 0.0561 | 0.310 | 0.0456 | 0.3514 |
| 31.1 | B | 0.0312 | 0.337 | 0.0000 | 0.1089 |
| 35.7 | A | 0.7009 | 0.278 | 2.3362 | 3.0107 |
| 37.8 | B | 0.0219 | 0.035 | 0.0000 | 0.0080 |
| 42.3 | A | 0.2073 | 0.832 | -1.2898 | 1.2898 |
| 43.7 | A | 0.0124 | 0.893 | -0.0713 | 0.0713 |
| 50.5 | B | 0.0892 | 0.992 | 0.0000 | 0.4001 |
| 51.5 | B | 0.1074 | 0.446 | 0.0000 | 0.1711 |
| 51.7 | A | 0.3681 | 0.352 | 0.4540 | 0.7590 |
| 53.2 | A | 0.3477 | 0.444 | 0.3979 | 1.0225 |
| 54.2 | A | 0.6217 | 0.718 | -2.9859 | 2.9859 |
| 54.7 | B | 0.1409 | 0.569 | 0.0000 | 0.3776 |
| 55.5 | B | 0.0451 | 0.235 | 0.0000 | 0.0404 |
| 59.4 | B | 0.0164 | 0.025 | 0.0000 | 0.0011 |
| 59.6 | A | 0.0338 | 0.891 | 0.0538 | 0.1181 |
| 62.1 | B | 0.0997 | 0.651 | 0.0000 | 0.2343 |
| 64.8 | B | 0.1891 | 0.176 | 0.0000 | 0.1018 |
| 64.9 | A | 0.0916 | 0.745 | -0.2135 | 0.2353 |
| 66.0 | B | 0.1119 | 0.150 | 0.0000 | 0.0501 |
| 68.8 | A | 0.4845 | 0.910 | -1.4330 | 1.4330 |
| 70.8 | B | 0.0944 | 0.144 | 0.0000 | 0.0414 |
| 72.4 | A | 0.2992 | 0.970 | -0.3590 | 0.8237 |
| 76.0 | B | 0.0712 | 0.076 | 0.0000 | 0.0115 |
| 76.0 | A | 0.0207 | 1.093 | 0.0820 | 0.0820 |
| 78.0 | B | 0.3126 | 0.255 | 0.0000 | 0.1821 |
| 78.9 | A | 0.6479 | 0.460 | 0.1400 | 0.6319 |
| 81.5 | B | 0.0971 | 1.383 | 0.0000 | 0.3017 |
| 82.1 | A | 0.4663 | 0.518 | -0.1198 | 0.6118 |
| 88.1 | A | 0.2358 | 0.654 | 0.2677 | 0.2689 |
| 90.7 | A | 0.1110 | 1.725 | 0.3053 | 0.3053 |
| 91.5 | B | 0.2929 | 0.119 | 0.0000 | 0.0544 |
| 95.8 | A | 0.2944 | 0.645 | -0.3462 | 0.3462 |
| 97.4 | B | 0.1217 | 0.533 | 0.0000 | 0.0984 |
| 99.9 | A | 0.2059 | 1.908 | -0.2792 | 0.6241 |
| 102.2 | A | 0.8871 | 1.056 | -0.6498 | 1.1581 |
| 104.5 | B | 0.1845 | 0.076 | 0.0000 | 0.0200 |
| 109.5 | B | 0.2741 | 0.124 | 0.0000 | 0.0338 |
| 113.5 | A | 0.7543 | 1.538 | -0.9148 | 1.2177 |
| 114.4 | B | 0.0038 | 0.575 | 0.0000 | 0.0028 |
| 122.1 | B | 0.0842 | 0.245 | 0.0000 | 0.0138 |
| 122.8 | B | 0.1178 | 0.097 | 0.0000 | 0.0107 |
| 123.5 | A | 0.1598 | 0.671 | 0.0272 | 0.1465 |
| 125.9 | B | 0.0737 | 0.188 | 0.0000 | 0.0093 |
| 130.6 | A | 0.0433 | 2.628 | 0.0333 | 0.1319 |
| 133.4 | A | 0.0408 | 0.456 | -0.0212 | 0.0212 |
| 137.0 | A | 0.0284 | 0.993 | -0.0116 | 0.0280 |
| 139.5 | A | 0.0986 | 2.018 | 0.1128 | 0.1654 |
| 163.2 | A | 0.1723 | 1.545 | -0.1304 | 0.2211 |
| 165.5 | A | 1.4605 | 0.839 | -0.6304 | 0.6304 |
| 173.1 | B | 0.4611 | 0.108 | 0.0000 | 0.0188 |
| 184.3 | A | 0.4704 | 0.913 | -0.0315 | 0.2305 |
| 184.6 | B | 0.2716 | 0.208 | 0.0000 | 0.0192 |
| 189.4 | A | 0.0296 | 1.490 | 0.0207 | 0.0207 |
| 193.4 | B | 0.3033 | 0.155 | 0.0000 | 0.0141 |
| 198.8 | B | 0.0602 | 0.449 | 0.0000 | 0.0119 |
| 215.7 | B | 0.0402 | 0.305 | 0.0000 | 0.0037 |
| 235.5 | A | 0.4925 | 0.117 | 0.0191 | 0.0191 |
| 238.2 | B | 0.0207 | 0.993 | 0.0000 | 0.0064 |
| 277.2 | A | 0.0536 | 0.569 | -0.0044 | 0.0070 |
| 278.7 | B | 0.0551 | 0.225 | 0.0000 | 0.0023 |
| 285.0 | B | 0.7764 | 1.322 | 0.0000 | 0.2046 |
| 310.6 | A | 0.0330 | 0.970 | -0.0059 | 0.0059 |
| 320.7 | A | 0.4265 | 1.575 | -0.1296 | 0.1296 |
| 326.5 | B | 0.6654 | 1.457 | 0.0000 | 0.1210 |
| 331.6 | A | 0.0662 | 9.444 | 0.0961 | 0.0961 |
| 337.7 | B | 0.3731 | 0.035 | 0.0000 | 0.0020 |
| 338.9 | A | 0.1063 | 4.227 | 0.0621 | 0.0621 |
| 338.9 | B | 0.9894 | 0.815 | 0.0000 | 0.0843 |
| 348.0 | B | 1.2712 | 0.424 | 0.0000 | 0.0656 |
| 355.2 | A | 0.0183 | 0.426 | 0.0005 | 0.0010 |
| 357.4 | B | 0.5367 | 2.442 | 0.0000 | 0.1402 |
| 362.6 | B | 0.2341 | 0.259 | 0.0000 | 0.0052 |
| 363.5 | A | 0.1161 | 1.915 | 0.0301 | 0.0301 |
| 367.2 | B | 0.9067 | 0.478 | 0.0000 | 0.0382 |
| 373.4 | B | 0.4626 | 0.152 | 0.0000 | 0.0080 |
| 378.4 | A | 0.1494 | 4.699 | 0.0958 | 0.0958 |
| 383.4 | A | 0.1499 | 4.944 | -0.0690 | 0.1036 |
| 389.8 | A | 0.0468 | 3.977 | 0.0187 | 0.0226 |
| 400.2 | B | 0.1758 | 0.508 | 0.0000 | 0.0066 |
| 425.5 | B | 0.7988 | 0.271 | 0.0000 | 0.0123 |
| 427.4 | A | 0.0427 | 1.540 | -0.0005 | 0.0065 |
| 438.4 | A | 0.0454 | 1.780 | 0.0089 | 0.0089 |
| 449.2 | B | 0.4935 | 0.378 | 0.0000 | 0.0087 |
| 509.5 | A | 0.0022 | 2.538 | 0.0000 | 0.0005 |
| 514.8 | B | 1.1516 | 0.328 | 0.0000 | 0.0140 |
| 520.8 | A | 0.1049 | 1.515 | 0.0016 | 0.0169 |
| 523.7 | B | 0.7647 | 0.036 | 0.0000 | 0.0017 |
| 529.3 | A | 0.0280 | 2.130 | 0.0011 | 0.0053 |
| 545.0 | B | 0.2592 | 0.296 | 0.0000 | 0.0039 |
| 551.8 | A | 0.2445 | 4.480 | 0.0032 | 0.0720 |
| 555.6 | B | 0.3075 | 0.101 | 0.0000 | 0.0014 |
| 805.0 | B | 0.5646 | 0.940 | 0.0000 | 0.0124 |
| 840.3 | A | 0.1133 | 1.370 | -0.0012 | 0.0042 |
| 857.9 | B | 0.3284 | 0.286 | 0.0000 | 0.0019 |
| 858.8 | A | 0.1064 | 0.719 | -0.0022 | 0.0022 |
| 906.9 | A | 0.0584 | 1.574 | -0.0003 | 0.0028 |
| 908.7 | B | 0.3814 | 0.774 | 0.0000 | 0.0056 |
| 910.5 | A | 0.1774 | 0.794 | -0.0013 | 0.0026 |
| 980.5 | A | 0.1387 | 2.063 | 0.0009 | 0.0047 |
| 981.8 | B | 0.4947 | 0.496 | 0.0000 | 0.0025 |
| 1012.2 | B | 0.5279 | 0.446 | 0.0000 | 0.0036 |
| 1013.4 | A | 0.2189 | 1.458 | 0.0028 | 0.0043 |
| 1085.3 | B | 0.3245 | 0.544 | 0.0000 | 0.0020 |
| 1086.7 | A | 0.1375 | 1.204 | 0.0013 | 0.0026 |
| 1091.4 | B | 0.1497 | 0.994 | 0.0000 | 0.0020 |
| 1151.2 | A | 0.0228 | 0.369 | -0.0001 | 0.0001 |
| 1151.4 | B | 0.4177 | 2.413 | 0.0000 | 0.0111 |
| 3209.3 | B | 1.0196 | 4.013 | 0.0000 | 0.0068 |
| 3209.4 | A | 1.9629 | 15.117 | -0.0403 | 0.0603 |
| 3360.4 | A | 1.2073 | 12.718 | -0.0178 | 0.0232 |
| 3365.1 | B | 2.0755 | 7.939 | 0.0000 | 0.0254 |
| 3365.6 | A | 0.7913 | 6.360 | -0.0058 | 0.0062 |
| 3433.7 | B | 1.3736 | 7.309 | 0.0000 | 0.0090 |
| 3448.3 | B | 1.1958 | 2.247 | 0.0000 | 0.0036 |
| 3452.1 | A | 0.0342 | 10.061 | -0.0001 | 0.0006 |

Together with the electrons' part, the tensor at zero strain is:

```
 0.000   1.897   0.000
 0.000  -4.893   0.000
 0.000  -2.877   0.000
 0.050   0.000   0.047
 0.000  -1.394   0.000
-0.227   0.000   0.144
```

So r₂₂ is 0.123 from the electrons plus -5.016 from the ions, or -4.893 pm/V. The estimate for d gives an error of 0.001, an error of 0.318 Å² in each atom's Raman slopes 0.776, the tests of the frequencies 0.569 and the error of ε∞ 0.015, which is 0.963 in quadrature. A slow field also strains the crystal, which adds a part that isn't included. The light's frequency is taken as zero.

The error bars are numerical, and rounded up. They leave out the functional's own error, which is usually the larger, and all effects of temperature.
